# Excerpts of the DFT runs: Mg2SbP3O12

Calculated with VASP (r²SCAN+rVV10).

The nominal charges in Mg2SbP3O12 are Mg +2, Sb +5, P +5 and O -2.

VASP, the last line of OSZICAR for every state that had DFT:
polymorph F1, state F1-1, 36 atoms: 1 F= -.34680155E+03 E0= -.34680155E+03  d E =-.516920E-14
    E0 / atoms = -346.80155 / 36 = -9.63338 eV
polymorph F1, state F2-1, 36 atoms: 1 F= -.34680151E+03 E0= -.34680151E+03  d E =-.131737E-25
    E0 / atoms = -346.80151 / 36 = -9.63338 eV
polymorph S3, state S3, 36 atoms: 1 F= -.34644666E+03 E0= -.34644666E+03  d E =-.362965E-31
    E0 / atoms = -346.44666 / 36 = -9.62352 eV
polymorph S2, state S2, 36 atoms: 1 F= -.34628464E+03 E0= -.34628464E+03  d E =-.447558E-26
    E0 / atoms = -346.28464 / 36 = -9.61902 eV
polymorph S4, state S4, 36 atoms: 1 F= -.34618943E+03 E0= -.34618943E+03  d E =-.116712E-17
    E0 / atoms = -346.18943 / 36 = -9.61637 eV
polymorph S13, state S13, 36 atoms: 1 F= -.34604784E+03 E0= -.34604784E+03  d E =-.783993E-36
    E0 / atoms = -346.04784 / 36 = -9.61244 eV
polymorph S10, state S10, 36 atoms: 1 F= -.34604412E+03 E0= -.34604412E+03  d E =-.270281E-36
    E0 / atoms = -346.04412 / 36 = -9.61234 eV
polymorph S7, state S7, 36 atoms: 1 F= -.34600124E+03 E0= -.34600124E+03  d E =-.157612E-16
    E0 / atoms = -346.00124 / 36 = -9.61115 eV
polymorph S11, state S11, 36 atoms: 1 F= -.34598784E+03 E0= -.34598784E+03  d E =-.172262E-28
    E0 / atoms = -345.98784 / 36 = -9.61077 eV
polymorph S57, state S57, 36 atoms: 1 F= -.34598340E+03 E0= -.34598340E+03  d E =-.229292E-27
    E0 / atoms = -345.98340 / 36 = -9.61065 eV
polymorph S15, state S15, 36 atoms: 1 F= -.34589890E+03 E0= -.34589890E+03  d E =-.395180E-22
    E0 / atoms = -345.89890 / 36 = -9.60830 eV
polymorph S295, state S295, 36 atoms: 1 F= -.34573606E+03 E0= -.34573606E+03  d E =-.223170E-13
    E0 / atoms = -345.73606 / 36 = -9.60378 eV
polymorph F1, state F1-SQS, 36 atoms: 1 F= -.34569068E+03 E0= -.34569068E+03  d E =-.673967E-22
    E0 / atoms = -345.69068 / 36 = -9.60252 eV
The same for the competing phases that are in no reaction up to 1200 K:
O4PSb, 12 atoms: 1 F= -.13927662E+03 E0= -.13927662E+03  d E =-.433547E-29
    E0 / atoms = -139.27662 / 12 = -11.60639 eV
O2 (a lone molecule), 2 atoms: 1 F= -.11518326E+02 E0= -.11518326E+02  d E =-.439420E-29  mag=     2.0000
    E0 / atoms = -11.51833 / 2 = -5.75916 eV

VASP's OSZICAR for state F2-1:
       N       E                     dE             d eps       ncg     rms          rms(c)
DAV:   1    -0.346870005981E+03   -0.34687E+03   -0.61739E+00 13312   0.161E+01    0.336E+00
DAV:   2    -0.346820899827E+03    0.49106E-01   -0.12083E+00 14632   0.819E+00    0.261E+00
DAV:   3    -0.346805855968E+03    0.15044E-01   -0.30674E-01 14968   0.311E+00    0.130E+00
DAV:   4    -0.346803173364E+03    0.26826E-02   -0.68799E-02 14752   0.208E+00    0.990E-01
DAV:   5    -0.346801590882E+03    0.15825E-02   -0.10773E-02 13984   0.616E-01    0.238E-01
DAV:   6    -0.346801505693E+03    0.85189E-04   -0.16140E-03 15072   0.352E-01    0.126E-01
DAV:   7    -0.346801523278E+03   -0.17585E-04   -0.32958E-04 14688   0.102E-01    0.870E-02
DAV:   8    -0.346801512429E+03    0.10849E-04   -0.17343E-05  7640   0.708E-02    0.598E-02
DAV:   9    -0.346801505831E+03    0.65984E-05   -0.21105E-05  7808   0.656E-02
   1 F= -.34680151E+03 E0= -.34680151E+03  d E =-.131737E-25

VASP's OUTCAR for state F2-1, positions and forces, with the atoms in the order O O O O O O O O O O O O O O O O O O O O O O O O Mg Mg Mg Mg P P P P P P Sb Sb:
 POSITION                                       TOTAL-FORCE (eV/Angst)
 -----------------------------------------------------------------------------------
      3.70523      3.83436      5.42733        -0.005288      0.007079     -0.011237
     -0.20310      1.95997      0.71655        -0.000267      0.012125      0.004211
     -0.19285      3.83929      5.54238        -0.002521      0.023780      0.012869
     -1.94573      3.63051      1.42915        -0.002280     -0.002510      0.004352
      2.00373      4.32672      1.08181        -0.002289     -0.007016      0.003979
      0.23571      0.08001      4.20375         0.006654     -0.024413     -0.027266
      4.08871     -0.92200      1.75901         0.002521     -0.023780     -0.012869
      4.14406      0.07677      4.20415         0.004740     -0.011729      0.020065
      3.71851      1.86993      0.63333        -0.002544      0.004716     -0.030240
      3.66015      2.83728      3.09764        -0.006654      0.024413      0.027266
      1.82154     -3.79987      7.18232        -0.005726     -0.004472     -0.001149
      1.95813      4.54016      3.76036         0.003412     -0.007264     -0.011033
      1.93773     -1.62287      3.54103        -0.003412      0.007264      0.011033
      2.07432      6.71716      0.11907         0.005726      0.004472      0.001149
      1.92566      2.19751      4.75304         0.027974      0.017790     -0.007599
      0.17735      1.04736      6.66806         0.002544     -0.004716      0.030240
     -0.24820      2.84053      3.09724        -0.004740      0.011729     -0.020065
     -1.93096      1.69326      4.95543        -0.027073     -0.013625      0.003081
      5.82682      1.22403      2.34596         0.027073      0.013625     -0.003081
      1.89213     -1.40943      6.21958         0.002289      0.007016     -0.003979
      5.84159     -0.71322      5.87224         0.002280      0.002510     -0.004352
      1.97020      0.71978      2.54835        -0.027974     -0.017790      0.007599
      4.09896      0.95732      6.58484         0.000267     -0.012125     -0.004211
      0.19063     -0.91707      1.87406         0.005288     -0.007079      0.011237
      0.00000      0.00000      0.00000        -0.000000      0.000000      0.000000
      3.82738     -2.02080      3.63935        -0.000000      0.000000      0.000000
      3.96921      4.08251      1.17413         0.002249      0.010149     -0.007996
     -0.07335     -1.16522      6.12726        -0.002249     -0.010149      0.007996
      2.78167      3.43027      4.29839         0.000286      0.006840      0.003274
      5.02390      0.46456      5.49256        -0.001614     -0.003437      0.003440
      2.59306     -2.62388      6.70851         0.004910      0.012933     -0.002762
      1.30280      5.54117      0.59288        -0.004910     -0.012933      0.002762
     -1.12804      2.45273      1.80883         0.001614      0.003437     -0.003440
      1.11419     -0.51298      3.00300        -0.000286     -0.006840     -0.003274
      3.89787      0.97279      2.41143         0.002204     -0.004834      0.003702
     -0.00201      1.94450      4.88996        -0.002204      0.004834     -0.003702
 -----------------------------------------------------------------------------------
    total drift:                               -0.000000     -0.000000      0.000000
